# More states and competing phases in DFT: SrNb5Pt3

DFT here is VASP in r²SCAN+rVV10.

S3, as DFT relaxed it:
Pm; a 6.533, b 3.377, c 30.435, α 90.0, β 96.2, γ 90.0
Sr 1a 0.410 0.000 0.326
Sr 1a 0.474 0.000 0.455
Sr 1a 0.908 0.000 0.323
Sr 1a 0.976 0.000 0.459
Nb 1b 0.517 0.500 0.040
Nb 1a 0.297 0.000 0.095
Nb 1a 0.742 0.000 0.990
Nb 1b 0.571 0.500 0.148
Nb 1a 0.346 0.000 0.201
Nb 1b 0.911 0.500 0.829
Nb 1b 0.966 0.500 0.938
Nb 1a 0.537 0.000 0.580
Nb 1a 0.591 0.000 0.688
Nb 1a 0.691 0.000 0.886
Nb 1b 0.814 0.500 0.634
Nb 1a 0.791 0.000 0.095
Nb 1a 0.241 0.000 0.990
Nb 1b 0.070 0.500 0.147
Nb 1a 0.849 0.000 0.202
Nb 1b 0.412 0.500 0.830
Nb 1a 0.037 0.000 0.580
Nb 1a 0.091 0.000 0.688
Nb 1a 0.188 0.000 0.886
Nb 1b 0.314 0.500 0.634
Pt 1b 0.618 0.500 0.248
Pt 1b 0.704 0.500 0.391
Pt 1a 0.638 0.000 0.787
Pt 1b 0.759 0.500 0.533
Pt 1b 0.863 0.500 0.733
Pt 1b 0.018 0.500 0.043
Pt 1b 0.123 0.500 0.248
Pt 1b 0.180 0.500 0.391
Pt 1b 0.464 0.500 0.936
Pt 1a 0.142 0.000 0.787
Pt 1b 0.268 0.500 0.533
Pt 1b 0.363 0.500 0.733
Sr has 9 to 13 neighbours at 3.07–3.91 Å; Nb has 9 to 14 neighbours at 2.68–3.68 Å; Pt has 8 to 12 neighbours at 2.68–3.34 Å. Neighbours are counted within a cut-off that scales with the two atoms' radii, so others at like distances can be left out.

The relaxation of S3 on the coarser k-mesh, printed by the script:
step    energy/eV  volume/Å³  force/(eV/Å)  pressure/GPa  cycles
   1  -1225.17577    666.196        0.3022          0.31      31
   2  -1225.21077     668.06        0.0328        -0.031      20
   3  -1225.16515     668.06        0.1192        -0.042      69
   4  -1225.17052    667.636         0.018         0.032      20

VASP's OSZICAR for S3, on the final 10×5×1 k-mesh:
DAV:   6    -0.124260914171E+04    0.10117E+02   -0.94042E+01 15944   0.187E+01    0.152E+02
DAV:   7    -0.124117391865E+04    0.14352E+01   -0.31178E+01 15648   0.115E+01    0.135E+02
DAV:   8    -0.124425535631E+04   -0.30814E+01   -0.28534E+01 17016   0.107E+01    0.119E+02
DAV:   9    -0.123845003849E+04    0.58053E+01   -0.13023E+02 16752   0.222E+01    0.679E+01
DAV:  10    -0.122825567071E+04    0.10194E+02   -0.60476E+01 17056   0.186E+01    0.362E+01
DAV:  11    -0.122858163325E+04   -0.32596E+00   -0.87586E+00 15352   0.649E+00    0.336E+01
DAV:  12    -0.122810841034E+04    0.47322E+00   -0.11789E+00 16800   0.282E+00    0.324E+01
DAV:  13    -0.122722907417E+04    0.87934E+00   -0.21321E+00 16744   0.357E+00    0.283E+01
DAV:  14    -0.122765934513E+04   -0.43027E+00   -0.14843E+01 17056   0.104E+01    0.241E+01
DAV:  15    -0.122655915522E+04    0.11002E+01   -0.81708E+00 16640   0.663E+00    0.262E+01
DAV:  16    -0.122617887812E+04    0.38028E+00   -0.14395E+00 16128   0.352E+00    0.238E+01
DAV:  17    -0.122622664846E+04   -0.47770E-01   -0.21059E-01 15752   0.106E+00    0.237E+01
DAV:  18    -0.122635755887E+04   -0.13091E+00   -0.58494E-02 16376   0.692E-01    0.247E+01
DAV:  19    -0.122603956817E+04    0.31799E+00   -0.20500E-01 17056   0.135E+00    0.218E+01
DAV:  20    -0.122566412171E+04    0.37545E+00   -0.13295E+00 16704   0.299E+00    0.174E+01
DAV:  21    -0.122549721249E+04    0.16691E+00   -0.19282E+00 16312   0.409E+00    0.208E+01
DAV:  22    -0.122553544448E+04   -0.38232E-01   -0.29213E-01 15936   0.140E+00    0.218E+01
DAV:  23    -0.122546294582E+04    0.72499E-01   -0.52762E-02 16544   0.834E-01    0.189E+01
DAV:  24    -0.122543316053E+04    0.29785E-01   -0.25915E-02 16208   0.427E-01    0.166E+01
DAV:  25    -0.122535451680E+04    0.78644E-01   -0.13157E-01 17344   0.101E+00    0.125E+01
DAV:  26    -0.122532025332E+04    0.34263E-01   -0.56698E-02 16248   0.691E-01    0.109E+01
DAV:  27    -0.122533394597E+04   -0.13693E-01   -0.13475E-02 16088   0.414E-01    0.110E+01
DAV:  28    -0.122534230854E+04   -0.83626E-02   -0.35801E-02 16288   0.511E-01    0.115E+01
DAV:  29    -0.122540096828E+04   -0.58660E-01   -0.85463E-02 17176   0.833E-01    0.138E+01
DAV:  30    -0.122544881175E+04   -0.47843E-01   -0.39720E-02 17008   0.499E-01    0.164E+01
DAV:  31    -0.122545184166E+04   -0.30299E-02   -0.58578E-03 17080   0.215E-01    0.173E+01
DAV:  32    -0.122543166797E+04    0.20174E-01   -0.36347E-03 16680   0.187E-01    0.166E+01
DAV:  33    -0.122542710356E+04    0.45644E-02   -0.87694E-04 15848   0.674E-02    0.163E+01
DAV:  34    -0.122542914783E+04   -0.20443E-02   -0.67155E-05 12360   0.279E-02    0.163E+01
DAV:  35    -0.122542757497E+04    0.15729E-02   -0.52635E-05 10304   0.212E-02    0.163E+01
DAV:  36    -0.122541862027E+04    0.89547E-02   -0.71096E-04 16472   0.726E-02    0.159E+01
DAV:  37    -0.122537288853E+04    0.45732E-01   -0.15995E-02 16712   0.370E-01    0.137E+01
DAV:  38    -0.122537146213E+04    0.14264E-02   -0.28700E-03 16312   0.119E-01    0.133E+01
DAV:  39    -0.122536281860E+04    0.86435E-02   -0.12034E-03 16840   0.904E-02    0.129E+01
DAV:  40    -0.122536485900E+04   -0.20404E-02   -0.15573E-04 13824   0.411E-02    0.129E+01
DAV:  41    -0.122536468917E+04    0.16982E-03   -0.66198E-06  7816   0.982E-03    0.129E+01
DAV:  42    -0.122536372045E+04    0.96872E-03   -0.11724E-05  7832   0.125E-02    0.129E+01
DAV:  43    -0.122535711039E+04    0.66101E-02   -0.61136E-04 15304   0.652E-02    0.128E+01
DAV:  44    -0.122535390799E+04    0.32024E-02   -0.26504E-04 16280   0.428E-02    0.126E+01
DAV:  45    -0.122534906944E+04    0.48386E-02   -0.27559E-04 16112   0.486E-02    0.124E+01
DAV:  46    -0.122534198958E+04    0.70799E-02   -0.59039E-04 16208   0.657E-02    0.120E+01
DAV:  47    -0.122531061389E+04    0.31376E-01   -0.11967E-02 16304   0.316E-01    0.105E+01
DAV:  48    -0.122528355633E+04    0.27058E-01   -0.17516E-02 16712   0.354E-01    0.841E+00
DAV:  49    -0.122527446060E+04    0.90957E-02   -0.41902E-03 16072   0.173E-01    0.746E+00
DAV:  50    -0.122526081625E+04    0.13644E-01   -0.62732E-03 16448   0.222E-01    0.630E+00
DAV:  51    -0.122525380728E+04    0.70090E-02   -0.37187E-03 16240   0.159E-01    0.557E+00
DAV:  52    -0.122524874640E+04    0.50609E-02   -0.20539E-03 16000   0.121E-01    0.495E+00
DAV:  53    -0.122524164102E+04    0.71054E-02   -0.49296E-03 16128   0.188E-01    0.403E+00
DAV:  54    -0.122523559060E+04    0.60504E-02   -0.75733E-03 16392   0.228E-01    0.271E+00
DAV:  55    -0.122523491191E+04    0.67869E-03   -0.11189E-03 17216   0.772E-02    0.218E+00
DAV:  56    -0.122523402417E+04    0.88774E-03   -0.39999E-04 15936   0.540E-02    0.188E+00
DAV:  57    -0.122523427736E+04   -0.25320E-03   -0.10239E-04 13672   0.291E-02    0.192E+00
DAV:  58    -0.122523208018E+04    0.21972E-02   -0.33006E-03 15944   0.167E-01    0.115E+00
DAV:  59    -0.122523162495E+04    0.45523E-03   -0.16909E-03 16664   0.953E-02    0.631E-01
DAV:  60    -0.122523163817E+04   -0.13215E-04   -0.96038E-05 14464   0.263E-02    0.526E-01
DAV:  61    -0.122523159519E+04    0.42983E-04   -0.29115E-05  9936   0.134E-02    0.481E-01
DAV:  62    -0.122523149108E+04    0.10411E-03   -0.78395E-04 15952   0.767E-02    0.236E-01
DAV:  63    -0.122523150242E+04   -0.11339E-04   -0.82415E-05 13048   0.229E-02    0.194E-01
DAV:  64    -0.122523150272E+04   -0.30681E-06   -0.43162E-06  7264   0.877E-03
   1 F= -.12252315E+04 E0= -.12251705E+04  d E =-.121989E+00

S4, as DFT relaxed it:
Pm; a 6.510, b 3.395, c 30.427, α 90.0, β 96.1, γ 90.0
Sr 1b 0.892 0.500 0.785
Sr 1b 0.958 0.500 0.920
Sr 1b 0.393 0.500 0.788
Sr 1b 0.457 0.500 0.917
Nb 1a 0.998 0.000 0.502
Nb 1a 0.504 0.000 0.504
Nb 1b 0.781 0.500 0.557
Nb 1b 0.833 0.500 0.665
Nb 1a 0.390 0.000 0.290
Nb 1a 0.442 0.000 0.398
Nb 1b 0.018 0.500 0.041
Nb 1b 0.071 0.500 0.149
Nb 1b 0.168 0.500 0.346
Nb 1a 0.294 0.000 0.095
Nb 1b 0.225 0.500 0.452
Nb 1a 0.054 0.000 0.608
Nb 1b 0.719 0.500 0.451
Nb 1a 0.557 0.000 0.608
Nb 1b 0.331 0.500 0.662
Nb 1a 0.891 0.000 0.291
Nb 1b 0.518 0.500 0.042
Nb 1b 0.571 0.500 0.149
Nb 1b 0.667 0.500 0.346
Nb 1a 0.794 0.000 0.095
Pt 1a 0.111 0.000 0.708
Pt 1a 0.163 0.000 0.852
Pt 1b 0.278 0.500 0.556
Pt 1b 0.117 0.500 0.248
Pt 1a 0.249 0.000 0.994
Pt 1a 0.343 0.000 0.194
Pt 1a 0.597 0.000 0.708
Pt 1a 0.687 0.000 0.852
Pt 1a 0.945 0.000 0.398
Pt 1b 0.622 0.500 0.248
Pt 1a 0.741 0.000 0.994
Pt 1a 0.843 0.000 0.194
Sr has 8 to 13 neighbours at 3.07–3.90 Å; Nb has 10 to 14 neighbours at 2.68–3.67 Å; Pt has 8 to 12 neighbours at 2.68–3.34 Å.

The relaxation of S4 on the coarser k-mesh, printed by the script:
step    energy/eV  volume/Å³  force/(eV/Å)  pressure/GPa  cycles
   1  -1225.17939    667.132        0.3449         0.351      35
   2  -1225.21543     669.28        0.0375         0.033      19
   3  -1225.16188    669.281        0.1064        -0.019      29
   4  -1225.16994    668.859        0.0202         0.013      19

VASP's OSZICAR for S4, on the final 10×5×1 k-mesh:
       N       E                     dE             d eps       ncg     rms          rms(c)
DAV:   1    -0.276426194375E+04   -0.27643E+04   -0.73767E+03 18560   0.158E+02    0.408E+02
DAV:   2    -0.182712842709E+04    0.93713E+03   -0.21858E+04 18008   0.181E+02    0.603E+02
DAV:   3    -0.148132582012E+04    0.34580E+03   -0.37934E+03 16408   0.157E+02    0.206E+02
DAV:   4    -0.128352642145E+04    0.19780E+03   -0.15555E+03 17064   0.752E+01    0.171E+02
DAV:   5    -0.124114519498E+04    0.42381E+02   -0.51287E+02 16824   0.466E+01    0.130E+02
DAV:   6    -0.124113894125E+04    0.62537E-02   -0.15299E+02 15976   0.260E+01    0.130E+02
DAV:   7    -0.123861661763E+04    0.25223E+01   -0.31396E+01 15992   0.110E+01    0.119E+02
DAV:   8    -0.123684204705E+04    0.17746E+01   -0.57723E+00 16496   0.598E+00    0.112E+02
DAV:   9    -0.123893257329E+04   -0.20905E+01   -0.27142E+01 16016   0.134E+01    0.676E+01
DAV:  10    -0.122631872887E+04    0.12614E+02   -0.42124E+01 16656   0.166E+01    0.431E+01
DAV:  11    -0.122608071652E+04    0.23801E+00   -0.94353E+00 15592   0.876E+00    0.369E+01
DAV:  12    -0.122628799937E+04   -0.20728E+00   -0.12079E+00 15416   0.276E+00    0.353E+01
DAV:  13    -0.122631643103E+04   -0.28432E-01   -0.13137E-01 17696   0.724E-01    0.354E+01
DAV:  14    -0.122631104296E+04    0.53881E-02   -0.18231E-02 17416   0.250E-01    0.355E+01
DAV:  15    -0.122624348908E+04    0.67554E-01   -0.32829E-01 17416   0.135E+00    0.350E+01
DAV:  16    -0.122624951110E+04   -0.60220E-02   -0.55727E-02 14384   0.657E-01    0.350E+01
DAV:  17    -0.122622973543E+04    0.19776E-01   -0.28867E-01 14512   0.138E+00    0.361E+01
DAV:  18    -0.122750657637E+04   -0.12768E+01   -0.83907E+00 15072   0.783E+00    0.756E+01
DAV:  19    -0.122712638076E+04    0.38020E+00   -0.72334E-01 15720   0.273E+00    0.729E+01
DAV:  20    -0.122663087281E+04    0.49551E+00   -0.40856E-01 14856   0.161E+00    0.620E+01
DAV:  21    -0.122601581092E+04    0.61506E+00   -0.84194E-01 16008   0.259E+00    0.469E+01
DAV:  22    -0.122569232154E+04    0.32349E+00   -0.32426E-01 14616   0.144E+00    0.368E+01
DAV:  23    -0.122553976058E+04    0.15256E+00   -0.19399E-01 16616   0.110E+00    0.307E+01
DAV:  24    -0.122543261058E+04    0.10715E+00   -0.31590E-01 14912   0.165E+00    0.219E+01
DAV:  25    -0.122523631130E+04    0.19630E+00   -0.81328E-01 14840   0.264E+00    0.929E+00
DAV:  26    -0.122524335638E+04   -0.70451E-02   -0.10863E-01 16704   0.946E-01    0.668E+00
DAV:  27    -0.122523481040E+04    0.85460E-02   -0.42833E-02 17264   0.570E-01    0.577E+00
DAV:  28    -0.122524049638E+04   -0.56860E-02   -0.43309E-02 15104   0.567E-01    0.526E+00
DAV:  29    -0.122524126864E+04   -0.77226E-03   -0.12198E-02 16256   0.343E-01    0.441E+00
DAV:  30    -0.122523316914E+04    0.80995E-02   -0.20878E-02 16632   0.420E-01    0.325E+00
DAV:  31    -0.122523294605E+04    0.22309E-03   -0.66223E-03 16496   0.259E-01    0.321E+00
DAV:  32    -0.122523104288E+04    0.19032E-02   -0.29675E-03 15304   0.168E-01    0.261E+00
DAV:  33    -0.122523179476E+04   -0.75188E-03   -0.19790E-03 15416   0.129E-01    0.292E+00
DAV:  34    -0.122523005029E+04    0.17445E-02   -0.20003E-03 15160   0.120E-01    0.218E+00
DAV:  35    -0.122523057409E+04   -0.52380E-03   -0.79439E-04 15544   0.805E-02    0.225E+00
DAV:  36    -0.122523021101E+04    0.36308E-03   -0.14704E-04 13744   0.389E-02    0.218E+00
DAV:  37    -0.122523011785E+04    0.93163E-04   -0.32881E-05  9688   0.164E-02    0.214E+00
DAV:  38    -0.122522878841E+04    0.13294E-02   -0.13041E-03 15568   0.962E-02    0.154E+00
DAV:  39    -0.122522830667E+04    0.48174E-03   -0.67543E-04 15904   0.654E-02    0.113E+00
DAV:  40    -0.122522822995E+04    0.76715E-04   -0.12340E-04 14320   0.310E-02    0.974E-01
DAV:  41    -0.122522788209E+04    0.34786E-03   -0.44814E-04 16056   0.574E-02    0.650E-01
DAV:  42    -0.122522776788E+04    0.11421E-03   -0.29255E-04 15688   0.430E-02    0.399E-01
DAV:  43    -0.122522771632E+04    0.51560E-04   -0.93053E-05 13088   0.275E-02    0.251E-01
DAV:  44    -0.122522769060E+04    0.25712E-04   -0.25966E-04 16096   0.402E-02    0.101E-01
DAV:  45    -0.122522768383E+04    0.67750E-05   -0.34147E-05  9352   0.238E-02
   1 F= -.12252277E+04 E0= -.12251699E+04  d E =-.115479E+00

S5, as DFT relaxed it:
Pma2; a 4.662, b 4.840, c 29.653, α 90.0, β 90.0, γ 90.0
Sr 2c 0.250 0.241 0.316
Sr 2c 0.250 0.247 0.448
Nb 2c 0.250 0.181 0.098
Nb 2c 0.250 0.225 0.999
Nb 2c 0.250 0.202 0.194
Nb 2c 0.250 0.745 0.946
Nb 2c 0.250 0.249 0.573
Nb 2c 0.250 0.249 0.684
Nb 2c 0.250 0.233 0.791
Nb 2c 0.250 0.233 0.894
Nb 2c 0.250 0.750 0.630
Nb 2c 0.250 0.747 0.738
Pt 2c 0.250 0.685 0.049
Pt 2c 0.250 0.697 0.239
Pt 2c 0.250 0.740 0.383
Pt 2c 0.250 0.679 0.143
Pt 2c 0.250 0.705 0.842
Pt 2c 0.250 0.746 0.528
Sr has 13 neighbours at 3.03–3.92 Å; Nb has 10 to 14 neighbours at 2.68–3.71 Å; Pt has 8 to 12 neighbours at 2.68–3.47 Å.

The relaxation of S5 on the coarser k-mesh, printed by the script:
step    energy/eV  volume/Å³  force/(eV/Å)  pressure/GPa  cycles
   1  -1224.73131    666.606        0.1604         0.316      95
   2  -1224.75798    668.382        0.0445         0.001      14
   3  -1224.75879    668.427        0.0161        -0.008      43
   4  -1224.82007    668.427        0.1557         0.042      35
   5  -1224.83134    669.028        0.0421        -0.019      35
   6  -1224.83166    669.015        0.0082        -0.041      78

VASP's OSZICAR for S5, on the final 7×7×1 k-mesh:
       N       E                     dE             d eps       ncg     rms          rms(c)
DAV:   1    -0.122489835524E+04   -0.12249E+04   -0.32667E-03 13863   0.497E-02    0.245E-01
DAV:   2    -0.122501117428E+04   -0.11282E+00   -0.48260E-01 16266   0.108E+00    0.233E+00
DAV:   3    -0.122489093688E+04    0.12024E+00   -0.53807E-01 14646   0.111E+00    0.679E-01
DAV:   4    -0.122489778681E+04   -0.68499E-02   -0.37912E-02 13809   0.351E-01    0.254E-01
DAV:   5    -0.122489786639E+04   -0.79579E-04   -0.51394E-03 13044   0.192E-01    0.152E-01
DAV:   6    -0.122489802052E+04   -0.15413E-03   -0.88210E-04 12504   0.961E-02    0.145E-01
DAV:   7    -0.122489790007E+04    0.12045E-03   -0.55119E-04 10821   0.609E-02    0.141E-01
DAV:   8    -0.122489791398E+04   -0.13910E-04   -0.48870E-05  9606   0.161E-02    0.142E-01
DAV:   9    -0.122489789404E+04    0.19946E-04   -0.13682E-05  6465   0.927E-03    0.128E-01
DAV:  10    -0.122489785689E+04    0.37145E-04   -0.45600E-05  7041   0.179E-02    0.122E-01
DAV:  11    -0.122489788068E+04   -0.23785E-04   -0.25245E-05  6222   0.155E-02    0.121E-01
DAV:  12    -0.122489784609E+04    0.34587E-04   -0.13997E-04  8634   0.303E-02    0.785E-02
DAV:  13    -0.122489784095E+04    0.51410E-05   -0.57683E-05  8958   0.247E-02
   1 F= -.12248978E+04 E0= -.12248317E+04  d E =-.132293E+00

S6, as DFT relaxed it:
Pm; a 6.530, b 3.383, c 30.444, α 90.0, β 96.1, γ 90.0
Sr 1b 0.922 0.500 0.323
Sr 1b 0.986 0.500 0.453
Sr 1b 0.421 0.500 0.321
Sr 1b 0.488 0.500 0.456
Nb 1a 0.526 0.000 0.038
Nb 1b 0.804 0.500 0.093
Nb 1a 0.583 0.000 0.145
Nb 1b 0.861 0.500 0.199
Nb 1a 0.478 0.000 0.932
Nb 1a 0.972 0.000 0.934
Nb 1b 0.048 0.500 0.578
Nb 1b 0.102 0.500 0.685
Nb 1b 0.699 0.500 0.881
Nb 1a 0.824 0.000 0.631
Nb 1b 0.254 0.500 0.985
Nb 1b 0.308 0.500 0.092
Nb 1a 0.082 0.000 0.143
Nb 1b 0.359 0.500 0.199
Nb 1a 0.420 0.000 0.825
Nb 1a 0.921 0.000 0.826
Nb 1b 0.547 0.500 0.577
Nb 1b 0.602 0.500 0.685
Nb 1b 0.752 0.500 0.988
Nb 1a 0.325 0.000 0.631
Pt 1a 0.635 0.000 0.245
Pt 1a 0.692 0.000 0.388
Pt 1b 0.198 0.500 0.882
Pt 1b 0.149 0.500 0.784
Pt 1a 0.778 0.000 0.531
Pt 1a 0.874 0.000 0.730
Pt 1a 0.131 0.000 0.245
Pt 1a 0.216 0.000 0.388
Pt 1a 0.030 0.000 0.038
Pt 1b 0.651 0.500 0.783
Pt 1a 0.271 0.000 0.531
Pt 1a 0.373 0.000 0.730
Sr has 9 to 13 neighbours at 3.07–3.91 Å; Nb has 10 to 14 neighbours at 2.67–3.69 Å; Pt has 8 to 12 neighbours at 2.67–3.34 Å.

The relaxation of S6 on the coarser k-mesh, printed by the script:
step    energy/eV  volume/Å³  force/(eV/Å)  pressure/GPa  cycles
   1  -1225.05419    666.765        0.3026         0.348      58
   2  -1225.09986    668.651        0.0376         0.007      24
   3  -1225.05089    668.651        0.1048         0.086      26
   4  -1225.05646    668.781        0.0206        -0.093      20

VASP's OSZICAR for S6, on the final 10×5×1 k-mesh:
       N       E                     dE             d eps       ncg     rms          rms(c)
DAV:   1    -0.129059211557E+04   -0.12906E+04   -0.21608E+02 17784   0.389E+01    0.805E+01
DAV:   2    -0.135647363059E+04   -0.65882E+02   -0.98209E+02 17820   0.691E+01    0.841E+01
DAV:   3    -0.122413550865E+04    0.13234E+03   -0.35196E+02 17688   0.424E+01    0.407E+01
DAV:   4    -0.122503294936E+04   -0.89744E+00   -0.78126E+01 16064   0.199E+01    0.452E+01
DAV:   5    -0.122659034659E+04   -0.15574E+01   -0.16558E+01 16440   0.106E+01    0.393E+01
DAV:   6    -0.122813314141E+04   -0.15428E+01   -0.93350E+00 16520   0.690E+00    0.326E+01
DAV:   7    -0.122647697663E+04    0.16562E+01   -0.16017E+01 17120   0.903E+00    0.193E+01
DAV:   8    -0.122525228748E+04    0.12247E+01   -0.52678E+00 17008   0.727E+00    0.142E+01
DAV:   9    -0.122534117584E+04   -0.88888E-01   -0.14002E+00 15936   0.345E+00    0.109E+01
DAV:  10    -0.122525374460E+04    0.87431E-01   -0.33933E-01 15824   0.190E+00    0.914E+00
DAV:  11    -0.122520534288E+04    0.48402E-01   -0.19184E-01 17056   0.104E+00    0.730E+00
DAV:  12    -0.122518251773E+04    0.22825E-01   -0.19030E-01 16200   0.962E-01    0.570E+00
DAV:  13    -0.122514573895E+04    0.36779E-01   -0.15030E-01 17320   0.828E-01    0.422E+00
DAV:  14    -0.122513104711E+04    0.14692E-01   -0.64406E-02 17008   0.656E-01    0.323E+00
DAV:  15    -0.122512302702E+04    0.80201E-02   -0.30198E-02 16728   0.525E-01    0.233E+00
DAV:  16    -0.122512435583E+04   -0.13288E-02   -0.16337E-02 16784   0.391E-01    0.155E+00
DAV:  17    -0.122512098472E+04    0.33711E-02   -0.18234E-02 16472   0.400E-01    0.116E+00
DAV:  18    -0.122512025603E+04    0.72870E-03   -0.62337E-03 16160   0.249E-01    0.854E-01
DAV:  19    -0.122512017267E+04    0.83357E-04   -0.17357E-03 16088   0.101E-01    0.569E-01
DAV:  20    -0.122512009228E+04    0.80392E-04   -0.14481E-03 17624   0.995E-02    0.429E-01
DAV:  21    -0.122512012755E+04   -0.35272E-04   -0.86128E-04 15728   0.803E-02    0.339E-01
DAV:  22    -0.122512003164E+04    0.95910E-04   -0.53367E-04 15992   0.824E-02    0.238E-01
DAV:  23    -0.122511993853E+04    0.93110E-04   -0.27710E-04 15616   0.511E-02    0.128E-01
DAV:  24    -0.122511993768E+04    0.84868E-06   -0.66633E-05 12320   0.215E-02
   1 F= -.12251199E+04 E0= -.12250565E+04  d E =-.126951E+00

S7, as DFT relaxed it:
Amm2; a 3.381, b 6.524, c 60.565, α 90.0, β 90.0, γ 90.0
Sr 2a 0.000 0.500 0.393
Sr 2a 0.000 0.500 0.460
Sr 2a 0.000 0.000 0.394
Sr 2a 0.000 0.000 0.458
Nb 4e 0.500 0.750 0.251
Nb 2a 0.000 0.500 0.278
Nb 2a 0.000 0.500 0.332
Nb 4e 0.500 0.251 0.145
Nb 4e 0.500 0.248 0.199
Nb 2a 0.000 0.000 0.020
Nb 2a 0.000 0.000 0.075
Nb 2a 0.000 0.000 0.173
Nb 4e 0.500 0.250 0.047
Nb 2a 0.000 0.000 0.226
Nb 4e 0.500 0.747 0.304
Nb 2a 0.000 0.000 0.331
Nb 2a 0.000 0.500 0.021
Nb 2a 0.000 0.500 0.075
Nb 2a 0.000 0.500 0.173
Pt 4e 0.500 0.755 0.354
Pt 4e 0.500 0.740 0.426
Pt 2a 0.000 0.000 0.279
Pt 2a 0.000 0.000 0.124
Pt 4e 0.500 0.753 0.497
Pt 4e 0.500 0.250 0.097
Pt 2a 0.000 0.500 0.225
Pt 2a 0.000 0.500 0.124
Sr has 8 to 13 neighbours at 3.07–3.91 Å; Nb has 9 to 14 neighbours at 2.69–3.79 Å; Pt has 8 to 12 neighbours at 2.69–3.35 Å.

The relaxation of S7 on the coarser k-mesh, printed by the script:
step    energy/eV  volume/Å³  force/(eV/Å)  pressure/GPa  cycles
   1   -1225.0842    666.529         0.391         0.305      35
   2   -1225.1269    668.342        0.0419        -0.014      20
   3  -1225.12851    668.446        0.0197          0.03      21
   4  -1225.08989    668.446        0.1494        -0.016      48
   5  -1225.10151    668.009        0.0241        -0.017      20

VASP's OSZICAR for S7, on the final 10×5×1 k-mesh:
       N       E                     dE             d eps       ncg     rms          rms(c)
DAV:   1    -0.196788536682E+04   -0.19679E+04   -0.19182E+03 18032   0.816E+01    0.227E+02
DAV:   2    -0.208465805916E+04   -0.11677E+03   -0.17502E+04 17920   0.130E+02    0.609E+02
DAV:   3    -0.168798000288E+04    0.39668E+03   -0.31613E+03 16072   0.135E+02    0.248E+02
DAV:   4    -0.124540564201E+04    0.44257E+03   -0.13065E+03 16984   0.652E+01    0.141E+02
DAV:   5    -0.126259818823E+04   -0.17193E+02   -0.56232E+02 15920   0.423E+01    0.108E+02
DAV:   6    -0.125082629079E+04    0.11772E+02   -0.93821E+01 16096   0.183E+01    0.916E+01
DAV:   7    -0.124622899433E+04    0.45973E+01   -0.21778E+01 16144   0.113E+01    0.730E+01
DAV:   8    -0.124111225411E+04    0.51167E+01   -0.79837E+01 16432   0.235E+01    0.504E+01
DAV:   9    -0.122692975285E+04    0.14183E+02   -0.45702E+01 15848   0.155E+01    0.405E+01
DAV:  10    -0.122722756417E+04   -0.29781E+00   -0.78734E+00 15200   0.693E+00    0.374E+01
DAV:  11    -0.122679625005E+04    0.43131E+00   -0.11508E+00 16032   0.311E+00    0.341E+01
DAV:  12    -0.122653074412E+04    0.26551E+00   -0.59103E-01 16536   0.200E+00    0.303E+01
DAV:  13    -0.122575724917E+04    0.77349E+00   -0.17671E+00 17000   0.425E+00    0.225E+01
DAV:  14    -0.122556023749E+04    0.19701E+00   -0.10938E+00 15784   0.297E+00    0.169E+01
DAV:  15    -0.122547494268E+04    0.85295E-01   -0.22964E-01 15376   0.144E+00    0.162E+01
DAV:  16    -0.122540849044E+04    0.66452E-01   -0.48992E-02 16584   0.681E-01    0.146E+01
DAV:  17    -0.122544078159E+04   -0.32291E-01   -0.10962E-02 16296   0.271E-01    0.149E+01
DAV:  18    -0.122543704836E+04    0.37332E-02   -0.13957E-03 15344   0.920E-02    0.149E+01
DAV:  19    -0.122541462324E+04    0.22425E-01   -0.81867E-03 17032   0.216E-01    0.151E+01
DAV:  20    -0.122524129080E+04    0.17333E+00   -0.65927E-01 17232   0.189E+00    0.918E+00
DAV:  21    -0.122534752753E+04   -0.10624E+00   -0.47064E-01 17216   0.176E+00    0.147E+01
DAV:  22    -0.122533247368E+04    0.15054E-01   -0.73265E-02 15600   0.802E-01    0.146E+01
DAV:  23    -0.122529976566E+04    0.32708E-01   -0.30644E-02 16152   0.511E-01    0.122E+01
DAV:  24    -0.122528903377E+04    0.10732E-01   -0.68502E-03 16032   0.206E-01    0.109E+01
DAV:  25    -0.122521291920E+04    0.76115E-01   -0.59590E-02 17392   0.686E-01    0.809E+00
DAV:  26    -0.122520220254E+04    0.10717E-01   -0.36265E-02 15768   0.475E-01    0.587E+00
DAV:  27    -0.122517476493E+04    0.27438E-01   -0.61569E-02 17056   0.743E-01    0.232E+00
DAV:  28    -0.122517833271E+04   -0.35678E-02   -0.12376E-02 15072   0.273E-01    0.258E+00
DAV:  29    -0.122517826808E+04    0.64624E-04   -0.75544E-04 15808   0.601E-02    0.269E+00
DAV:  30    -0.122517845568E+04   -0.18760E-03   -0.13158E-04 10512   0.280E-02    0.273E+00
DAV:  31    -0.122517853493E+04   -0.79247E-04   -0.18241E-05  8304   0.128E-02    0.271E+00
DAV:  32    -0.122517813018E+04    0.40475E-03   -0.20278E-05  8280   0.177E-02    0.274E+00
DAV:  33    -0.122517502340E+04    0.31068E-02   -0.26694E-02 17592   0.427E-01    0.488E+00
DAV:  34    -0.122517757806E+04   -0.25547E-02   -0.65792E-03 15560   0.180E-01    0.591E+00
DAV:  35    -0.122517786945E+04   -0.29140E-03   -0.10587E-03 16376   0.842E-02    0.615E+00
DAV:  36    -0.122517763570E+04    0.23376E-03   -0.10426E-04 12912   0.324E-02    0.608E+00
DAV:  37    -0.122518260734E+04   -0.49716E-02   -0.31121E-03 17272   0.141E-01    0.756E+00
DAV:  38    -0.122517784904E+04    0.47583E-02   -0.22811E-03 16392   0.153E-01    0.563E+00
DAV:  39    -0.122517441783E+04    0.34312E-02   -0.30595E-03 17432   0.136E-01    0.464E+00
DAV:  40    -0.122517452324E+04   -0.10541E-03   -0.17257E-03 15168   0.113E-01    0.346E+00
DAV:  41    -0.122516966164E+04    0.48616E-02   -0.36652E-02 17544   0.564E-01    0.225E+00
DAV:  42    -0.122516771813E+04    0.19435E-02   -0.67271E-03 14592   0.224E-01    0.243E+00
DAV:  43    -0.122516842435E+04   -0.70621E-03   -0.12025E-03 16888   0.110E-01    0.304E+00
DAV:  44    -0.122516829233E+04    0.13202E-03   -0.22374E-04 14248   0.405E-02    0.300E+00
DAV:  45    -0.122516772276E+04    0.56957E-03   -0.52558E-04 16136   0.600E-02    0.268E+00
DAV:  46    -0.122516719475E+04    0.52801E-03   -0.99035E-04 16896   0.841E-02    0.161E+00
DAV:  47    -0.122516730516E+04   -0.11041E-03   -0.64508E-04 15296   0.675E-02    0.147E+00
DAV:  48    -0.122516718164E+04    0.12352E-03   -0.18850E-04 14232   0.338E-02    0.129E+00
DAV:  49    -0.122516721519E+04   -0.33545E-04   -0.21475E-05  8536   0.144E-02    0.132E+00
DAV:  50    -0.122516702644E+04    0.18874E-03   -0.16054E-04 14448   0.367E-02    0.890E-01
DAV:  51    -0.122516677868E+04    0.24777E-03   -0.54373E-04 15448   0.703E-02    0.384E-01
DAV:  52    -0.122516680188E+04   -0.23201E-04   -0.58859E-04 17256   0.624E-02    0.859E-01
DAV:  53    -0.122516674938E+04    0.52504E-04   -0.99739E-05 13344   0.334E-02    0.691E-01
DAV:  54    -0.122516673252E+04    0.16855E-04   -0.32767E-05  9848   0.182E-02    0.517E-01
DAV:  55    -0.122516671071E+04    0.21810E-04   -0.70778E-05 13120   0.198E-02    0.120E-01
DAV:  56    -0.122516671241E+04   -0.17031E-05   -0.11099E-05  6512   0.131E-02
   1 F= -.12251667E+04 E0= -.12251015E+04  d E =-.130399E+00

S8, as DFT relaxed it:
Pm; a 6.680, b 3.335, c 30.243, α 90.0, β 96.3, γ 90.0
Sr 1b 0.086 0.500 0.673
Sr 1b 0.022 0.500 0.544
Sr 1b 0.587 0.500 0.675
Sr 1b 0.521 0.500 0.542
Nb 1a 0.481 0.000 0.962
Nb 1b 0.204 0.500 0.906
Nb 1a 0.427 0.000 0.855
Nb 1b 0.149 0.500 0.798
Nb 1a 0.085 0.000 0.170
Nb 1a 0.033 0.000 0.065
Nb 1b 0.960 0.500 0.419
Nb 1b 0.906 0.500 0.311
Nb 1b 0.806 0.500 0.114
Nb 1a 0.183 0.000 0.366
Nb 1a 0.979 0.000 0.958
Nb 1b 0.703 0.500 0.906
Nb 1a 0.927 0.000 0.854
Nb 1b 0.648 0.500 0.798
Nb 1a 0.584 0.000 0.168
Nb 1a 0.530 0.000 0.061
Nb 1b 0.460 0.500 0.420
Nb 1b 0.406 0.500 0.311
Nb 1b 0.308 0.500 0.114
Nb 1a 0.683 0.000 0.366
Pt 1a 0.375 0.000 0.753
Pt 1a 0.312 0.000 0.609
Pt 1b 0.780 0.500 0.011
Pt 1b 0.855 0.500 0.213
Pt 1a 0.230 0.000 0.466
Pt 1a 0.134 0.000 0.267
Pt 1a 0.877 0.000 0.753
Pt 1a 0.796 0.000 0.609
Pt 1b 0.231 0.500 0.011
Pt 1b 0.358 0.500 0.213
Pt 1a 0.737 0.000 0.466
Pt 1a 0.633 0.000 0.267
Sr has 13 or 14 neighbours at 3.06–4.00 Å; Nb has 10 to 14 neighbours at 2.70–3.75 Å; Pt has 8 to 10 neighbours at 2.70–3.37 Å.

The relaxation of S8 on the coarser k-mesh, printed by the script:
step    energy/eV  volume/Å³  force/(eV/Å)  pressure/GPa  cycles
   1  -1225.08314     667.98        0.3257         0.337      36
   2  -1225.12959    670.443        0.0568        -0.046      53
   3  -1225.13199    670.311        0.0238         0.002      33
   4   -1225.0953     670.31        0.1354        -0.053      24
   5  -1225.10227    669.715        0.0187         0.032      21

VASP's OSZICAR for S8, on the final 10×5×1 k-mesh:
       N       E                     dE             d eps       ncg     rms          rms(c)
DAV:   1    -0.475462401440E+04   -0.47546E+04   -0.24581E+04 19340   0.212E+02    0.104E+03
DAV:   2    -0.149031549386E+04    0.32643E+04   -0.32148E+04 19120   0.293E+02    0.732E+02
DAV:   3    -0.132250954802E+04    0.16781E+03   -0.73696E+03 16990   0.220E+02    0.413E+02
DAV:   4    -0.125028967490E+04    0.72220E+02   -0.21356E+03 16790   0.898E+01    0.327E+02
DAV:   5    -0.124446002386E+04    0.58297E+01   -0.56921E+02 16580   0.520E+01    0.268E+02
DAV:   6    -0.125308273166E+04   -0.86227E+01   -0.21590E+02 17290   0.337E+01    0.236E+02
DAV:   7    -0.124609780659E+04    0.69849E+01   -0.40369E+01 15780   0.121E+01    0.231E+02
DAV:   8    -0.125140563751E+04   -0.53078E+01   -0.23588E+01 17210   0.820E+00    0.208E+02
DAV:   9    -0.124673566729E+04    0.46700E+01   -0.50266E+00 15470   0.426E+00    0.199E+02
DAV:  10    -0.124043672470E+04    0.62989E+01   -0.48521E+01 16410   0.164E+01    0.979E+01
DAV:  11    -0.123663351081E+04    0.38032E+01   -0.22225E+01 16310   0.123E+01    0.799E+01
DAV:  12    -0.123541360535E+04    0.12199E+01   -0.96362E+00 15400   0.608E+00    0.709E+01
DAV:  13    -0.123372629894E+04    0.16873E+01   -0.12405E+00 15600   0.268E+00    0.627E+01
DAV:  14    -0.123161139865E+04    0.21149E+01   -0.25564E+00 16870   0.433E+00    0.484E+01
DAV:  15    -0.122629671096E+04    0.53147E+01   -0.13235E+01 16550   0.721E+00    0.246E+01
DAV:  16    -0.122611625851E+04    0.18045E+00   -0.21396E+00 15550   0.435E+00    0.183E+01
DAV:  17    -0.122608121320E+04    0.35045E-01   -0.90276E-01 17310   0.267E+00    0.186E+01
DAV:  18    -0.122601013520E+04    0.71078E-01   -0.26699E-01 15700   0.119E+00    0.157E+01
DAV:  19    -0.122590570688E+04    0.10443E+00   -0.23343E-01 17690   0.145E+00    0.134E+01
DAV:  20    -0.122531254444E+04    0.59316E+00   -0.11088E+00 15320   0.177E+00    0.661E+00
DAV:  21    -0.122529517636E+04    0.17368E-01   -0.18546E-01 17320   0.111E+00    0.593E+00
DAV:  22    -0.122523958232E+04    0.55594E-01   -0.94980E-02 17120   0.689E-01    0.511E+00
DAV:  23    -0.122518362267E+04    0.55960E-01   -0.12904E-01 14510   0.664E-01    0.388E+00
DAV:  24    -0.122516582626E+04    0.17796E-01   -0.78327E-02 17270   0.656E-01    0.302E+00
DAV:  25    -0.122516155158E+04    0.42747E-02   -0.23567E-02 16020   0.422E-01    0.260E+00
DAV:  26    -0.122515908742E+04    0.24642E-02   -0.83435E-03 16530   0.271E-01    0.175E+00
DAV:  27    -0.122515968208E+04   -0.59466E-03   -0.39294E-03 17080   0.162E-01    0.144E+00
DAV:  28    -0.122516055107E+04   -0.86899E-03   -0.96107E-04 15850   0.883E-02    0.132E+00
DAV:  29    -0.122516122309E+04   -0.67201E-03   -0.93337E-04 16490   0.785E-02    0.128E+00
DAV:  30    -0.122515986750E+04    0.13556E-02   -0.10125E-03 16920   0.875E-02    0.919E-01
DAV:  31    -0.122515852465E+04    0.13429E-02   -0.16557E-03 16790   0.904E-02    0.620E-01
DAV:  32    -0.122515831501E+04    0.20963E-03   -0.40188E-04 15710   0.530E-02    0.554E-01
DAV:  33    -0.122515814236E+04    0.17266E-03   -0.11430E-04 12440   0.257E-02    0.485E-01
DAV:  34    -0.122515796754E+04    0.17482E-03   -0.10344E-04 12120   0.205E-02    0.416E-01
DAV:  35    -0.122515763545E+04    0.33209E-03   -0.72509E-04 16860   0.548E-02    0.245E-01
DAV:  36    -0.122515763435E+04    0.10942E-05   -0.16368E-04 14720   0.314E-02    0.179E-01
DAV:  37    -0.122515763349E+04    0.86224E-06   -0.19277E-05  8570   0.131E-02
   1 F= -.12251576E+04 E0= -.12251023E+04  d E =-.110707E+00

S9, as DFT relaxed it:
P1; a 6.709, b 7.242, c 15.773, α 81.7, β 83.9, γ 62.4
Sr 0.388 0.774 0.890
Sr 0.638 0.274 0.890
Sr 0.890 0.769 0.892
Sr 0.137 0.274 0.894
Nb 0.050 0.124 0.542
Nb 0.416 0.837 0.648
Nb 0.107 0.216 0.132
Nb 0.468 0.938 0.237
Nb 0.073 0.185 0.329
Nb 0.802 0.624 0.536
Nb 0.667 0.337 0.653
Nb 0.865 0.696 0.138
Nb 0.832 0.663 0.335
Nb 0.691 0.390 0.441
Nb 0.556 0.113 0.539
Nb 0.918 0.838 0.648
Nb 0.614 0.203 0.130
Nb 0.971 0.938 0.237
Nb 0.592 0.141 0.342
Nb 0.309 0.606 0.544
Nb 0.166 0.337 0.653
Nb 0.351 0.729 0.128
Nb 0.329 0.668 0.337
Nb 0.193 0.390 0.441
Pt 0.034 0.058 0.740
Pt 0.507 0.981 0.039
Pt 0.412 0.894 0.442
Pt 0.780 0.568 0.738
Pt 0.734 0.487 0.043
Pt 0.686 0.436 0.237
Pt 0.532 0.061 0.739
Pt 0.988 0.981 0.039
Pt 0.969 0.894 0.442
Pt 0.279 0.566 0.741
Pt 0.253 0.487 0.043
Pt 0.255 0.436 0.237
Sr has 6 to 12 neighbours at 3.18–3.36 Å, not counting longer bonds; Nb has 8 to 14 neighbours at 2.66–3.70 Å; Pt has 8 to 12 neighbours at 2.66–3.37 Å.

The relaxation of S9 on the coarser k-mesh, printed by the script:
step    energy/eV  volume/Å³  force/(eV/Å)  pressure/GPa  cycles
   1  -1225.28155    668.441        0.2039         0.213      37
   2  -1225.32154    671.409        0.0638         0.007      19
   3  -1225.32238    671.361        0.0127         0.055      33

VASP's OSZICAR for S9, on the final 6×5×2 k-mesh:
       N       E                     dE             d eps       ncg     rms          rms(c)
DAV:   1    -0.198996286137E+04   -0.19900E+04   -0.17568E+03 32808   0.135E+02    0.181E+02
DAV:   2    -0.452938785518E+04   -0.25394E+04   -0.47419E+04 32688   0.219E+02    0.113E+03
DAV:   3    -0.362749187576E+04    0.90190E+03   -0.80215E+03 28704   0.259E+02    0.576E+02
DAV:   4    -0.137789538928E+04    0.22496E+04   -0.30760E+03 30168   0.134E+02    0.220E+02
DAV:   5    -0.113100567243E+04    0.24689E+03   -0.28987E+03 29032   0.821E+01    0.164E+02
DAV:   6    -0.125202132375E+04   -0.12102E+03   -0.14508E+03 27632   0.748E+01    0.110E+02
DAV:   7    -0.124775823378E+04    0.42631E+01   -0.22834E+02 28592   0.296E+01    0.939E+01
DAV:   8    -0.124595011815E+04    0.18081E+01   -0.55239E+01 29752   0.165E+01    0.779E+01
DAV:   9    -0.123973012261E+04    0.62200E+01   -0.34597E+01 30432   0.153E+01    0.609E+01
DAV:  10    -0.123374941502E+04    0.59807E+01   -0.45452E+01 31408   0.158E+01    0.484E+01
DAV:  11    -0.123297901911E+04    0.77040E+00   -0.38251E+01 30240   0.162E+01    0.315E+01
DAV:  12    -0.122512315657E+04    0.78559E+01   -0.18455E+01 28464   0.108E+01    0.303E+01
DAV:  13    -0.122593582336E+04   -0.81267E+00   -0.28073E+00 26600   0.420E+00    0.282E+01
DAV:  14    -0.122601661649E+04   -0.80793E-01   -0.44057E-01 29064   0.174E+00    0.271E+01
DAV:  15    -0.122593994493E+04    0.76672E-01   -0.55907E-02 28392   0.718E-01    0.256E+01
DAV:  16    -0.122598870640E+04   -0.48761E-01   -0.30124E+00 31456   0.445E+00    0.210E+01
DAV:  17    -0.122569023785E+04    0.29847E+00   -0.50899E-01 25784   0.212E+00    0.203E+01
DAV:  18    -0.122560900685E+04    0.81231E-01   -0.14494E-01 30976   0.991E-01    0.212E+01
DAV:  19    -0.122561229270E+04   -0.32858E-02   -0.28121E-02 26800   0.418E-01    0.201E+01
DAV:  20    -0.122540744212E+04    0.20485E+00   -0.26077E-01 30880   0.131E+00    0.162E+01
DAV:  21    -0.122550318117E+04   -0.95739E-01   -0.10358E+00 30416   0.272E+00    0.116E+01
DAV:  22    -0.122547780660E+04    0.25375E-01   -0.23401E-01 26552   0.117E+00    0.101E+01
DAV:  23    -0.122537673584E+04    0.10107E+00   -0.64403E-02 30560   0.793E-01    0.913E+00
DAV:  24    -0.122537919507E+04   -0.24592E-02   -0.38648E-02 29792   0.469E-01    0.731E+00
DAV:  25    -0.122541754411E+04   -0.38349E-01   -0.46727E-02 30776   0.657E-01    0.663E+00
DAV:  26    -0.122536188382E+04    0.55660E-01   -0.29654E-02 26936   0.502E-01    0.567E+00
DAV:  27    -0.122534832834E+04    0.13555E-01   -0.18186E-02 29216   0.310E-01    0.454E+00
DAV:  28    -0.122531939772E+04    0.28931E-01   -0.27911E-02 30648   0.426E-01    0.413E+00
DAV:  29    -0.122530760724E+04    0.11790E-01   -0.24230E-02 31816   0.364E-01    0.350E+00
DAV:  30    -0.122530947314E+04   -0.18659E-02   -0.45887E-03 25864   0.198E-01    0.329E+00
DAV:  31    -0.122530365448E+04    0.58187E-02   -0.60806E-03 30600   0.197E-01    0.245E+00
DAV:  32    -0.122530179295E+04    0.18615E-02   -0.44955E-03 31432   0.151E-01    0.185E+00
DAV:  33    -0.122530178055E+04    0.12398E-04   -0.69833E-04 26992   0.734E-02    0.181E+00
DAV:  34    -0.122530079622E+04    0.98433E-03   -0.93349E-04 29344   0.882E-02    0.136E+00
DAV:  35    -0.122529955286E+04    0.12434E-02   -0.24710E-03 30888   0.137E-01    0.750E-01
DAV:  36    -0.122529965245E+04   -0.99596E-04   -0.82681E-04 28360   0.700E-02    0.873E-01
DAV:  37    -0.122529964070E+04    0.11755E-04   -0.67856E-05 20712   0.238E-02    0.869E-01
DAV:  38    -0.122529962558E+04    0.15115E-04   -0.38258E-05 17336   0.158E-02    0.818E-01
DAV:  39    -0.122529928426E+04    0.34132E-03   -0.19764E-04 21824   0.392E-02    0.608E-01
DAV:  40    -0.122529906728E+04    0.21698E-03   -0.38712E-04 25752   0.505E-02    0.382E-01
DAV:  41    -0.122529906778E+04   -0.49658E-06   -0.11392E-04 23016   0.247E-02    0.333E-01
DAV:  42    -0.122529907303E+04   -0.52458E-05   -0.50121E-06 12296   0.103E-02
   1 F= -.12252991E+04 E0= -.12252402E+04  d E =-.117841E+00

S11, as DFT relaxed it:
C2/m; a 31.313, b 3.338, c 6.485, α 90.0, β 95.8, γ 90.0
Sr 4i 0.000 0.500 0.250
Nb 4i 0.323 0.500 0.412
Nb 4i 0.380 0.000 0.192
Nb 4i 0.121 0.500 0.311
Nb 4i 0.174 0.000 0.085
Nb 4i 0.223 0.500 0.860
Pt 4i 0.424 0.500 0.465
Pt 4i 0.076 0.000 0.039
Pt 4i 0.223 0.500 0.349
Sr has 6 neighbours at 3.24–3.34 Å, not counting longer bonds; Nb has 10 to 14 neighbours at 2.70–3.74 Å; Pt has 9 or 11 neighbours at 2.70–3.34 Å.

The relaxation of S11 on the coarser k-mesh, printed by the script:
step   energy/eV  volume/Å³  force/(eV/Å)  pressure/GPa  cycles
   1  -612.64932    335.375        0.2781         0.344      24
   2  -612.67984    337.516        0.1026        -0.017      18
   3  -612.69586    337.425         0.017        -0.135      14
   4  -612.69614    337.078        0.0097         0.053      20
   5  -612.72508    337.078        0.0844         0.053      35
   6  -612.72845    337.135        0.0256        -0.055      15
   7   -612.6898    337.135        0.1198         0.008      24
   8  -612.69486    337.246        0.0374         0.006      16
   9  -612.69607    337.192         0.011         0.011      15
  10  -612.72486    337.193         0.101        -0.015      27
  11  -612.72873    337.128        0.0276         0.004      17
  12   -612.7291    337.167         0.006             0      19

VASP's OSZICAR for S11, on the final 10×5×2 k-mesh:
       N       E                     dE             d eps       ncg     rms          rms(c)
DAV:   1    -0.106044939365E+04   -0.10604E+04   -0.98745E+02 26559   0.126E+02    0.149E+02
DAV:   2    -0.185941589049E+04   -0.79897E+03   -0.15869E+04 25416   0.148E+02    0.818E+02
DAV:   3    -0.120708923585E+04    0.65233E+03   -0.26652E+03 22671   0.185E+02    0.415E+02
DAV:   4    -0.544697692763E+03    0.66239E+03   -0.34742E+03 23445   0.987E+01    0.145E+02
DAV:   5    -0.636698017321E+03   -0.92000E+02   -0.11837E+03 21159   0.966E+01    0.897E+01
DAV:   6    -0.624413688708E+03    0.12284E+02   -0.11590E+02 22671   0.301E+01    0.634E+01
DAV:   7    -0.618630954760E+03    0.57827E+01   -0.18145E+01 23346   0.126E+01    0.524E+01
DAV:   8    -0.618247327809E+03    0.38363E+00   -0.69667E+00 24480   0.876E+00    0.433E+01
DAV:   9    -0.613026149937E+03    0.52212E+01   -0.15982E+01 24093   0.128E+01    0.229E+01
DAV:  10    -0.612953750464E+03    0.72399E-01   -0.27852E+00 20511   0.730E+00    0.174E+01
DAV:  11    -0.613058024950E+03   -0.10427E+00   -0.55266E-01 20853   0.270E+00    0.158E+01
DAV:  12    -0.612971723425E+03    0.86302E-01   -0.13460E-01 25128   0.121E+00    0.147E+01
DAV:  13    -0.612954979181E+03    0.16744E-01   -0.95488E-01 24210   0.360E+00    0.132E+01
DAV:  14    -0.612894002153E+03    0.60977E-01   -0.35204E-01 20727   0.228E+00    0.956E+00
DAV:  15    -0.613071302646E+03   -0.17730E+00   -0.39526E-01 23886   0.195E+00    0.122E+01
DAV:  16    -0.612879141961E+03    0.19216E+00   -0.13307E-01 22761   0.144E+00    0.898E+00
DAV:  17    -0.612749105543E+03    0.13004E+00   -0.34583E-01 23292   0.216E+00    0.353E+00
DAV:  18    -0.612756711013E+03   -0.76055E-02   -0.54112E-02 21600   0.816E-01    0.309E+00
DAV:  19    -0.612773173229E+03   -0.16462E-01   -0.19867E-02 24021   0.589E-01    0.364E+00
DAV:  20    -0.612771796823E+03    0.13764E-02   -0.27413E-03 19800   0.169E-01    0.339E+00
DAV:  21    -0.612774792618E+03   -0.29958E-02   -0.55415E-04 22626   0.680E-02    0.350E+00
DAV:  22    -0.612777784822E+03   -0.29922E-02   -0.36990E-03 23535   0.210E-01    0.417E+00
DAV:  23    -0.612759965461E+03    0.17819E-01   -0.16759E-02 24417   0.542E-01    0.403E+00
DAV:  24    -0.612760681724E+03   -0.71626E-03   -0.42018E-03 20844   0.213E-01    0.473E+00
DAV:  25    -0.612760806398E+03   -0.12467E-03   -0.21787E-04 21816   0.544E-02    0.478E+00
DAV:  26    -0.612760859378E+03   -0.52980E-04   -0.11722E-05 12789   0.144E-02    0.474E+00
DAV:  27    -0.612762052246E+03   -0.11929E-02   -0.10657E-03 22491   0.126E-01    0.440E+00
DAV:  28    -0.612755864489E+03    0.61878E-02   -0.45153E-03 21519   0.218E-01    0.297E+00
DAV:  29    -0.612757713563E+03   -0.18491E-02   -0.68739E-03 22068   0.321E-01    0.180E+00
DAV:  30    -0.612755172248E+03    0.25413E-02   -0.30800E-03 23598   0.216E-01    0.208E+00
DAV:  31    -0.612754838831E+03    0.33342E-03   -0.11794E-03 22923   0.101E-01    0.246E+00
DAV:  32    -0.612754152751E+03    0.68608E-03   -0.67487E-04 19674   0.101E-01    0.204E+00
DAV:  33    -0.612754015363E+03    0.13739E-03   -0.19851E-04 23139   0.461E-02    0.165E+00
DAV:  34    -0.612753133045E+03    0.88232E-03   -0.12219E-03 22968   0.114E-01    0.610E-01
DAV:  35    -0.612753022563E+03    0.11048E-03   -0.52235E-04 20241   0.883E-02    0.934E-01
DAV:  36    -0.612752990761E+03    0.31802E-04   -0.10692E-04 21510   0.450E-02    0.110E+00
DAV:  37    -0.612753018200E+03   -0.27439E-04   -0.65014E-05 17307   0.323E-02    0.138E+00
DAV:  38    -0.612752999091E+03    0.19109E-04   -0.81284E-05 22680   0.314E-02    0.183E+00
DAV:  39    -0.612752961559E+03    0.37532E-04   -0.16864E-05 12888   0.174E-02    0.194E+00
DAV:  40    -0.612752901371E+03    0.60188E-04   -0.13590E-04 21231   0.438E-02    0.150E+00
DAV:  41    -0.612752765073E+03    0.13630E-03   -0.16821E-04 24084   0.476E-02    0.113E+00
DAV:  42    -0.612752740827E+03    0.24246E-04   -0.17975E-05 13626   0.163E-02    0.106E+00
DAV:  43    -0.612752697827E+03    0.43000E-04   -0.60361E-05 19836   0.277E-02    0.809E-01
DAV:  44    -0.612752663853E+03    0.33974E-04   -0.53575E-05 19332   0.235E-02    0.612E-01
DAV:  45    -0.612752637091E+03    0.26762E-04   -0.42981E-05 19053   0.226E-02    0.462E-01
DAV:  46    -0.612752624426E+03    0.12665E-04   -0.12120E-05 10593   0.133E-02    0.345E-01
DAV:  47    -0.612752603436E+03    0.20989E-04   -0.64254E-05 16794   0.327E-02    0.439E-01
DAV:  48    -0.612752605398E+03   -0.19617E-05   -0.14060E-05 12762   0.153E-02
   1 F= -.61275261E+03 E0= -.61272909E+03  d E =-.470308E-01

S15, as DFT relaxed it:
Pm; a 6.383, b 3.419, c 30.616, α 90.0, β 95.8, γ 90.0
Sr 1b 0.589 0.500 0.679
Sr 1b 0.524 0.500 0.547
Sr 1b 0.087 0.500 0.679
Sr 1b 0.024 0.500 0.547
Nb 1b 0.205 0.500 0.904
Nb 1b 0.647 0.500 0.801
Nb 1a 0.086 0.000 0.164
Nb 1a 0.027 0.000 0.060
Nb 1b 0.463 0.500 0.424
Nb 1b 0.914 0.500 0.320
Nb 1b 0.858 0.500 0.215
Nb 1b 0.803 0.500 0.109
Nb 1a 0.185 0.000 0.368
Nb 1a 0.978 0.000 0.956
Nb 1b 0.706 0.500 0.908
Nb 1b 0.252 0.500 0.009
Nb 1a 0.431 0.000 0.855
Nb 1b 0.149 0.500 0.800
Nb 1a 0.585 0.000 0.162
Nb 1a 0.525 0.000 0.055
Nb 1b 0.966 0.500 0.425
Nb 1b 0.363 0.500 0.217
Nb 1a 0.689 0.000 0.370
Nb 1a 0.628 0.000 0.266
Pt 1a 0.464 0.000 0.957
Pt 1a 0.875 0.000 0.756
Pt 1a 0.809 0.000 0.613
Pt 1b 0.766 0.500 0.007
Pt 1a 0.928 0.000 0.856
Pt 1a 0.735 0.000 0.470
Pt 1a 0.124 0.000 0.265
Pt 1a 0.376 0.000 0.755
Pt 1a 0.303 0.000 0.613
Pt 1b 0.423 0.500 0.321
Pt 1b 0.308 0.500 0.112
Pt 1a 0.238 0.000 0.470
Sr has 8 or 10 neighbours at 3.07–3.42 Å; Nb has 8 to 14 neighbours at 2.70–3.75 Å; Pt has 8 to 12 neighbours at 2.70–3.32 Å.

The relaxation of S15 on the coarser k-mesh, printed by the script:
step    energy/eV  volume/Å³  force/(eV/Å)  pressure/GPa  cycles
   1  -1224.94106     662.96        0.2143         0.204      36
   2  -1225.00714    664.742        0.0784         0.002      19
   3  -1225.01153    664.795        0.0255        -0.018      20
   4  -1225.00867    664.795        0.1238         0.037      32
   5  -1225.01778    664.607        0.0248         0.025      20

VASP's OSZICAR for S15, on the final 10×5×1 k-mesh:
       N       E                     dE             d eps       ncg     rms          rms(c)
DAV:   1     0.655594908656E+04    0.65559E+04   -0.35974E+05 11424   0.208E+03
DAV:   2    -0.766123012766E+03   -0.73221E+04   -0.71451E+04 14984   0.906E+02
DAV:   3    -0.156253423143E+04   -0.79641E+03   -0.77087E+03 17704   0.258E+02
DAV:   4    -0.161004560358E+04   -0.47511E+02   -0.44837E+02 17048   0.592E+01
DAV:   5    -0.161453959001E+04   -0.44940E+01   -0.42863E+01 18144   0.154E+01
DAV:   6    -0.161508676973E+04   -0.54718E+00   -0.52453E+00 17872   0.383E+00    0.595E+02
DAV:   7    -0.123665368644E+04    0.37843E+03   -0.95613E+01 14640   0.251E+01    0.388E+02
DAV:   8    -0.124462237172E+04   -0.79687E+01   -0.62864E+01 16016   0.249E+01    0.314E+02
DAV:   9    -0.123024487334E+04    0.14377E+02   -0.75834E+01 14440   0.223E+01    0.232E+02
DAV:  10    -0.124067711672E+04   -0.10432E+02   -0.13755E+02 14416   0.287E+01    0.575E+01
DAV:  11    -0.123465370941E+04    0.60234E+01   -0.41775E+01 13888   0.148E+01    0.554E+01
DAV:  12    -0.123645939845E+04   -0.18057E+01   -0.11638E+01 14368   0.744E+00    0.724E+01
DAV:  13    -0.123274579115E+04    0.37136E+01   -0.38459E+00 15796   0.437E+00    0.760E+01
DAV:  14    -0.123060990083E+04    0.21359E+01   -0.21665E+00 16136   0.296E+00    0.732E+01
DAV:  15    -0.122752516924E+04    0.30847E+01   -0.29866E+00 15088   0.421E+00    0.583E+01
DAV:  16    -0.122590601350E+04    0.16192E+01   -0.51634E+00 15928   0.495E+00    0.563E+01
DAV:  17    -0.122524199445E+04    0.66402E+00   -0.13511E+00 15952   0.341E+00    0.325E+01
DAV:  18    -0.122516854458E+04    0.73450E-01   -0.31289E-01 16400   0.143E+00    0.315E+01
DAV:  19    -0.122512073854E+04    0.47806E-01   -0.38876E-01 16896   0.176E+00    0.227E+01
DAV:  20    -0.122509766488E+04    0.23074E-01   -0.29393E-01 16632   0.141E+00    0.179E+01
DAV:  21    -0.122511686918E+04   -0.19204E-01   -0.13363E-01 15800   0.810E-01    0.118E+01
DAV:  22    -0.122510107841E+04    0.15791E-01   -0.50179E-02 16344   0.781E-01    0.825E+00
DAV:  23    -0.122508749882E+04    0.13580E-01   -0.71475E-02 16584   0.630E-01    0.687E+00
DAV:  24    -0.122508244212E+04    0.50567E-02   -0.18779E-02 14912   0.404E-01    0.204E+00
DAV:  25    -0.122508242281E+04    0.19304E-04   -0.39817E-03 17056   0.160E-01    0.166E+00
DAV:  26    -0.122508187945E+04    0.54336E-03   -0.23801E-03 17016   0.137E-01    0.142E+00
DAV:  27    -0.122508183909E+04    0.40364E-04   -0.31349E-03 17184   0.154E-01    0.971E-01
DAV:  28    -0.122508085861E+04    0.98048E-03   -0.72925E-03 15456   0.213E-01    0.592E-01
DAV:  29    -0.122508068428E+04    0.17433E-03   -0.12328E-03 15752   0.974E-02    0.580E-01
DAV:  30    -0.122508053672E+04    0.14756E-03   -0.30060E-04 16232   0.542E-02    0.598E-01
DAV:  31    -0.122508052759E+04    0.91325E-05   -0.52075E-05 11136   0.183E-02
   1 F= -.12250805E+04 E0= -.12250179E+04  d E =-.125177E+00

F3, as DFT relaxed it:
P1; a 5.155, b 10.275, c 13.028, α 87.9, β 79.9, γ 90.0
Sr 0.540 0.854 0.204
Sr 0.066 0.688 0.141
Sr 0.065 0.327 0.126
Sr 0.521 0.206 0.227
Nb 0.192 0.752 0.875
Nb 0.284 0.742 0.672
Nb 0.819 0.875 0.579
Nb 0.987 0.991 0.781
Nb 0.393 0.754 0.468
Nb 0.145 0.006 0.392
Nb 0.818 0.124 0.581
Nb 0.140 0.995 0.998
Nb 0.482 0.990 0.782
Nb 0.654 0.110 0.973
Nb 0.190 0.232 0.881
Nb 0.282 0.249 0.676
Nb 0.832 0.375 0.571
Nb 0.992 0.488 0.766
Nb 0.681 0.509 0.361
Nb 0.391 0.252 0.474
Nb 0.186 0.507 0.366
Nb 0.833 0.625 0.571
Nb 0.494 0.488 0.767
Nb 0.649 0.610 0.971
Pt 0.655 0.858 0.959
Pt 0.029 0.030 0.202
Pt 0.318 0.999 0.586
Pt 0.642 0.007 0.396
Pt 0.936 0.759 0.383
Pt 0.741 0.738 0.770
Pt 0.158 0.507 0.950
Pt 0.542 0.510 0.169
Pt 0.339 0.500 0.564
Pt 0.939 0.257 0.382
Pt 0.739 0.242 0.772
Pt 0.649 0.361 0.962
Sr has 9 to 12 neighbours at 2.86–3.72 Å; Nb has 10 to 14 neighbours at 2.54–3.59 Å; Pt has 7 to 12 neighbours at 2.56–3.48 Å.

The relaxation of F3 on the coarser k-mesh, printed by the script:
step    energy/eV  volume/Å³  force/(eV/Å)  pressure/GPa  cycles
   1  -1224.64968    676.653        0.3823           0.3      23
   2  -1224.73111    678.919        0.1299        -0.038      20
   3  -1224.73457    678.963        0.0759         -0.03      20
   4  -1224.73711    678.732        0.0419         0.014      21
   5   -1224.7378    678.763        0.0331         0.021      30
   6  -1224.72968    678.763         0.121         0.002      34
   7  -1224.73777    678.763        0.0257        -0.002      23
   8  -1224.73711    678.734         0.046        -0.001      23
   9   -1224.7378    678.754        0.0178         0.017      30
  10  -1224.73103    678.754        0.1095          0.02      22
  11  -1224.73593    678.784        0.0599         0.002      18
  12  -1224.73691    678.833        0.0332         0.013      19

VASP's OSZICAR for F3, on the final 7×4×3 k-mesh:
       N       E                     dE             d eps       ncg     rms          rms(c)
DAV:   1    -0.123724728163E+04   -0.12372E+04   -0.50538E+01 41400   0.215E+01    0.863E+01
DAV:   2    -0.127334433869E+04   -0.36097E+02   -0.21515E+02 43365   0.393E+01    0.535E+01
DAV:   3    -0.123105192032E+04    0.42292E+02   -0.22738E+02 43965   0.371E+01    0.300E+01
DAV:   4    -0.122412778064E+04    0.69241E+01   -0.54181E+01 39165   0.178E+01    0.253E+01
DAV:   5    -0.122491625799E+04   -0.78848E+00   -0.10147E+01 38625   0.819E+00    0.179E+01
DAV:   6    -0.122533207676E+04   -0.41582E+00   -0.40144E+00 40185   0.551E+00    0.134E+01
DAV:   7    -0.122504539654E+04    0.28668E+00   -0.40513E+00 39675   0.488E+00    0.110E+01
DAV:   8    -0.122489924566E+04    0.14615E+00   -0.18594E+00 42360   0.355E+00    0.741E+00
DAV:   9    -0.122481573018E+04    0.83515E-01   -0.79310E-01 39000   0.260E+00    0.488E+00
DAV:  10    -0.122481768018E+04   -0.19500E-02   -0.21872E-01 39225   0.134E+00    0.282E+00
DAV:  11    -0.122480974589E+04    0.79343E-02   -0.97096E-02 41025   0.107E+00    0.221E+00
DAV:  12    -0.122480728615E+04    0.24597E-02   -0.25629E-02 37005   0.513E-01    0.191E+00
DAV:  13    -0.122480826865E+04   -0.98250E-03   -0.10549E-02 40230   0.308E-01    0.124E+00
DAV:  14    -0.122480749594E+04    0.77270E-03   -0.14386E-02 41055   0.325E-01    0.731E-01
DAV:  15    -0.122480679016E+04    0.70578E-03   -0.57104E-03 39180   0.218E-01    0.553E-01
DAV:  16    -0.122480681609E+04   -0.25929E-04   -0.10542E-03 37215   0.106E-01    0.442E-01
DAV:  17    -0.122480677468E+04    0.41411E-04   -0.34712E-04 37950   0.636E-02    0.320E-01
DAV:  18    -0.122480676147E+04    0.13208E-04   -0.26354E-04 38595   0.484E-02    0.194E-01
DAV:  19    -0.122480675618E+04    0.52914E-05   -0.18437E-04 28035   0.417E-02    0.130E-01
DAV:  20    -0.122480674612E+04    0.10060E-04   -0.53397E-05 21525   0.263E-02
   1 F= -.12248067E+04 E0= -.12247369E+04  d E =-.139694E+00

S122, as DFT relaxed it:
P1; a 5.163, b 10.316, c 13.457, α 75.8, β 79.1, γ 89.8
Sr 0.096 0.896 0.104
Sr 0.067 0.477 0.123
Sr 0.543 0.282 0.196
Sr 0.566 0.708 0.200
Nb 0.195 0.532 0.858
Nb 0.298 0.108 0.655
Nb 0.851 0.768 0.555
Nb 0.997 0.328 0.760
Nb 0.710 0.964 0.350
Nb 0.412 0.179 0.453
Nb 0.163 0.460 0.375
Nb 0.852 0.018 0.554
Nb 0.645 0.133 0.961
Nb 0.502 0.833 0.754
Nb 0.196 0.049 0.859
Nb 0.136 0.244 0.974
Nb 0.300 0.614 0.655
Nb 0.837 0.267 0.561
Nb 0.001 0.834 0.751
Nb 0.417 0.679 0.453
Nb 0.211 0.960 0.351
Nb 0.837 0.517 0.557
Nb 0.650 0.640 0.945
Nb 0.492 0.328 0.763
Pt 0.150 0.738 0.945
Pt 0.052 0.140 0.178
Pt 0.336 0.389 0.566
Pt 0.970 0.707 0.360
Pt 0.749 0.085 0.751
Pt 0.657 0.391 0.941
Pt 0.561 0.011 0.163
Pt 0.356 0.895 0.551
Pt 0.665 0.452 0.369
Pt 0.966 0.215 0.365
Pt 0.752 0.580 0.751
Pt 0.664 0.891 0.937
Sr has 7 or 8 neighbours at 2.92–3.69 Å; Nb has 10 to 14 neighbours at 2.56–3.66 Å; Pt has 7 to 12 neighbours at 2.56–3.64 Å.

The relaxation of S122 on the coarser k-mesh, printed by the script:
step    energy/eV  volume/Å³  force/(eV/Å)  pressure/GPa  cycles
   1  -1224.54864    678.673        0.4488         0.292      23
   2  -1224.57107    681.544        0.5313         0.002      21
   3  -1224.55817     683.54        0.4924        -0.184      20
   4  -1224.63032    681.246        0.1179        -0.039      19
   5  -1224.62764    681.716        0.1394         0.022      20
   6  -1224.63708     681.55        0.0663         0.009      19
   7  -1224.63821     681.72        0.0367         0.005      32

VASP's OSZICAR for S122, on the final 7×4×3 k-mesh:
       N       E                     dE             d eps       ncg     rms          rms(c)
DAV:   1    -0.124354541059E+04   -0.12435E+04   -0.52464E+01 41472   0.260E+01    0.839E+01
DAV:   2    -0.131361042104E+04   -0.70065E+02   -0.34361E+02 42384   0.519E+01    0.682E+01
DAV:   3    -0.123405374596E+04    0.79557E+02   -0.27392E+02 41872   0.416E+01    0.375E+01
DAV:   4    -0.123477744916E+04   -0.72370E+00   -0.97618E+01 40064   0.260E+01    0.382E+01
DAV:   5    -0.122605815114E+04    0.87193E+01   -0.35675E+01 38392   0.164E+01    0.262E+01
DAV:   6    -0.122515722489E+04    0.90093E+00   -0.90668E+00 39080   0.892E+00    0.239E+01
DAV:   7    -0.122532209398E+04   -0.16487E+00   -0.14947E+00 36848   0.390E+00    0.196E+01
DAV:   8    -0.122514744936E+04    0.17464E+00   -0.15414E+00 42160   0.364E+00    0.119E+01
DAV:   9    -0.122492235432E+04    0.22510E+00   -0.31745E+00 41376   0.549E+00    0.888E+00
DAV:  10    -0.122472262871E+04    0.19973E+00   -0.12597E+00 38664   0.353E+00    0.580E+00
DAV:  11    -0.122473217803E+04   -0.95493E-02   -0.25167E-01 37192   0.170E+00    0.489E+00
DAV:  12    -0.122473368332E+04   -0.15053E-02   -0.71968E-02 39176   0.804E-01    0.381E+00
DAV:  13    -0.122473318047E+04    0.50285E-03   -0.35264E-02 38808   0.662E-01    0.297E+00
DAV:  14    -0.122473303614E+04    0.14433E-03   -0.36185E-02 37696   0.653E-01    0.174E+00
DAV:  15    -0.122472952979E+04    0.35063E-02   -0.24994E-02 39632   0.561E-01    0.113E+00
DAV:  16    -0.122472831922E+04    0.12106E-02   -0.10158E-02 39480   0.359E-01    0.941E-01
DAV:  17    -0.122472794832E+04    0.37090E-03   -0.27911E-03 36080   0.159E-01    0.628E-01
DAV:  18    -0.122472780875E+04    0.13958E-03   -0.11824E-03 39520   0.111E-01    0.506E-01
DAV:  19    -0.122472779392E+04    0.14822E-04   -0.62800E-04 38480   0.845E-02    0.431E-01
DAV:  20    -0.122472777137E+04    0.22552E-04   -0.59711E-04 37032   0.850E-02    0.325E-01
DAV:  21    -0.122472770002E+04    0.71352E-04   -0.42700E-04 35240   0.749E-02    0.252E-01
DAV:  22    -0.122472768711E+04    0.12912E-04   -0.13689E-04 31368   0.403E-02    0.206E-01
DAV:  23    -0.122472768369E+04    0.34201E-05   -0.22485E-05 19208   0.187E-02
   1 F= -.12247277E+04 E0= -.12246588E+04  d E =-.137859E+00

S153, as DFT relaxed it:
C2; a 5.594, b 44.700, c 5.593, α 90.0, β 103.3, γ 90.0
Sr 2a 0.000 0.636 0.000
Sr 2a 0.500 0.698 0.000
Sr 2b 0.500 0.636 0.500
Sr 2b 0.000 0.694 0.500
Nb 4c 0.249 0.563 0.750
Nb 4c 0.773 0.762 0.727
Nb 2a 0.500 0.814 0.000
Nb 4c 0.772 0.864 0.728
Nb 2a 0.500 0.916 0.000
Nb 4c 0.770 0.966 0.731
Nb 2a 0.500 0.512 0.000
Nb 4c 0.253 0.565 0.253
Nb 2a 0.000 0.814 0.000
Nb 2a 0.000 0.915 0.000
Nb 2b 0.000 0.814 0.500
Nb 2b 0.000 0.915 0.500
Nb 2b 0.000 0.512 0.500
Nb 2b 0.500 0.814 0.500
Nb 2b 0.500 0.915 0.500
Pt 2a 0.000 0.517 0.000
Pt 2a 0.000 0.718 0.000
Pt 2a 0.500 0.609 0.000
Pt 4c 0.715 0.766 0.215
Pt 4c 0.716 0.865 0.217
Pt 4c 0.726 0.965 0.226
Pt 2b 0.500 0.515 0.500
Pt 2b 0.500 0.718 0.500
Pt 2b 0.000 0.609 0.500
Sr has 12 or 14 neighbours at 2.94–3.94 Å; Nb has 8 to 12 neighbours at 2.63–3.73 Å; Pt has 6 to 12 neighbours at 2.63–3.38 Å.

The relaxation of S153 on the coarser k-mesh, printed by the script:
step    energy/eV  volume/Å³  force/(eV/Å)  pressure/GPa  cycles
   1  -1224.21101    678.136        0.2443         0.181      90
   2  -1224.27946    679.308        0.0909          0.08      36
   3   -1224.2873    680.512        0.0486        -0.043      22
   4  -1224.28766    680.588         0.021         -0.01      25

VASP's OSZICAR for S153, on the final 6×6×2 k-mesh:
       N       E                     dE             d eps       ncg     rms          rms(c)
DAV:   1    -0.122434645630E+04   -0.12243E+04   -0.10335E-03 30120   0.124E-01    0.244E-01
DAV:   2    -0.122435135220E+04   -0.48959E-02   -0.23071E-02 32835   0.299E-01    0.464E-01
DAV:   3    -0.122434609316E+04    0.52590E-02   -0.26172E-02 31995   0.329E-01    0.238E-01
DAV:   4    -0.122434670995E+04   -0.61679E-03   -0.36593E-03 32100   0.119E-01    0.209E-01
DAV:   5    -0.122434661600E+04    0.93951E-04   -0.57008E-03 27405   0.150E-01    0.201E-01
DAV:   6    -0.122434635019E+04    0.26582E-03   -0.14686E-03 23145   0.815E-02    0.141E-01
DAV:   7    -0.122434644343E+04   -0.93240E-04   -0.26813E-04 24900   0.507E-02    0.998E-02
DAV:   8    -0.122434637940E+04    0.64030E-04   -0.22161E-04 23655   0.510E-02    0.558E-02
DAV:   9    -0.122434636991E+04    0.94879E-05   -0.32709E-05 16800   0.201E-02
   1 F= -.12243464E+04 E0= -.12242721E+04  d E =-.148468E+00

Further known sources of error: the mesh of k-points or wave vectors.
